# Local structure and the atoms' vibrations: Co3Mo5F26, polymorph F3

The nominal charges in Co3Mo5F26 are Co +2, Mo +4 and F -1.

Local structure and the atoms' vibrations of polymorph F3: near contacts, from the learned potential's harmonic phonons
Polymorph F3's values are those of ordering F3-1 (P1, 34 atoms) alone. It stands for 97% of the weight at 300 K, which is its own and that of any other orderings that weren't calculated and are assigned to it. It is periodic, so disorder among the sites isn't included.
| Pair | Contacts in the primitive cell | Mean length (Å) | Static variance (Å²) | Thermal σ² at 20 K (Å²) | At 300 K | Range of lengths (Å) | Range of σ² at 300 K |
| --- | --- | --- | --- | --- | --- | --- | --- |
| F–F | 2 | 2.270 | 0.0009 | 0.0037 | 0.0046 | 2.240 to 2.300 | 0.0042 to 0.0050 |
| Co–F | 19 | 2.040 | 0.0025 | 0.0033 | 0.0063 | 1.975 to 2.196 | 0.0043 to 0.0114 |
| Mo–F | 33 | 1.983 | 0.0030 | 0.0021 | 0.0028 | 1.892 to 2.106 | 0.0021 to 0.0047 |

The atoms' vibrations in F3, where β is the reduced partition function ratio for a nominal isotope one unit heavier than the element's mean mass
| Element | Kinetic energy at 300 K (meV) | Mean force constant (N/m) | 1000 ln β per mass unit at 300 K | At 600 K |
| --- | --- | --- | --- | --- |
| F | 47.71 | 147 | 17.27 | 4.61 |
| Co | 42.68 | 189 | 2.52 | 0.65 |
| Mo | 46.05 | 600 | 2.90 | 0.77 |

Limits and warnings
The motion is harmonic, so the peaks are symmetric. These values have no error bar of their own.
With the force constants interpolated between the supercell's own wave vectors, F3 has imaginary modes down to 0.48i THz, which are left out of any sum that meets them. At q = (0, 0, −1/2) in the conventional cell's reciprocal axes, interpolation gives 0.48i THz, and a supercell that holds that wave vector gives 0.50i THz. So the structure may distort when cold, and values that hang on the lowest modes are unsure.
The potential has no spins, so magnetic order, its heat capacity and its coupling to the lattice are left out.
In F3 54% of the rms force at 600 K isn't harmonic, so its values at that temperature and above are rough.
For Co in F3 46% of the rms force isn't harmonic at 300 K, so that element's motion is rough from there.
No separate long-range electric term is added to the phonons, so the splitting of longitudinal from transverse optical modes is missing at Γ and rough near it.
A shell ends at the widest gap in its distances that begins within 1.35 times the shortest. For loose contacts a small change of structure can move that end far, so their counts and means can't be compared between polymorphs. The F–F contacts stop at 2.300 Å, and the next is at 2.430 Å.

Wall time and hardware
The phonons, the pair distributions and the neutron spectra together, in the learned potential, for F3 (34 atoms in the cell): 29 s on one H100 and 20 CPU cores, both shared with up to five other calculations.
